# A pull to the peak of the stress for S52: Sc2Ti3Si3H30

Its self-consistent runs, the preliminary ones and those for corrections included. Energies and band edges depend on the cutoff and k-points, and different programs and functionals share no zero
| Program | Functional | Cutoff (eV) | Cell | Å³/atom | k-points | Energy (eV) | Pressure (GPa) | Largest force (eV/Å) |
| --- | --- | --- | --- | --- | --- | --- | --- | --- |
| Our DFT code | r2scan+rvv10 | 500 | Sc2Ti3Si3H30 | 11.440 | 50 | −14190.40182 | 0.000 | 0.0003 |
| Our DFT code | r2scan+rvv10 | 500 | Sc2Ti3Si3H30 | 11.433 | 46 | −14190.40915 | −0.004 | 0.0025 |
| Our DFT code | r2scan+rvv10 | 500 | Sc2Ti3Si3H30 | 11.431 | 110 | −14190.40989 | −0.006 | 0.0087 |
| Our DFT code | r2scan+rvv10 | 500 | Sc2Ti3Si3H30 | 11.481 | 82 | −14190.40983 | 0.184 | 0.0003 |
| Our DFT code | r2scan+rvv10 | 500 | Sc2Ti3Si3H30 | 11.596 | 82 | −14190.40841 | −0.119 | 0.0003 |
| Our DFT code | r2scan+rvv10 | 500 | Sc2Ti3Si3H30 | 11.596 | 82 | −14190.40713 | −0.140 | 0.0003 |
| Our DFT code | r2scan+rvv10 | 500 | Sc2Ti3Si3H30 | 11.480 | 82 | −14190.40618 | 0.232 | 0.0001 |
| Our DFT code | r2scan+rvv10 | 500 | Sc2Ti3Si3H30 | 11.480 | 82 | −14190.40890 | 0.207 | 0.0003 |
| Our DFT code | r2scan+rvv10 | 500 | Sc2Ti3Si3H30 | 11.480 | 82 | −14190.41027 | 0.162 | 0.0002 |
| Our DFT code | r2scan+rvv10 | 500 | Sc2Ti3Si3H30 | 11.551 | 82 | −14190.41284 | −0.014 | 0.0003 |
| Our DFT code | r2scan+rvv10 | 500 | Sc2Ti3Si3H30 | 11.907 | 82 | −14190.40456 | −0.123 | 0.0001 |
| Our DFT code | r2scan+rvv10 | 500 | Sc2Ti3Si3H30 | 11.875 | 82 | −14190.40651 | −0.039 | 0.0003 |
| Our DFT code | r2scan+rvv10 | 500 | Sc2Ti3Si3H30 | 11.871 | 82 | −14190.40654 | −0.036 | 0.0003 |
| Our DFT code | r2scan+rvv10 | 500 | Sc2Ti3Si3H30 | 12.292 | 82 | −14190.39204 | −0.040 | 0.0001 |
| Our DFT code | r2scan+rvv10 | 500 | Sc2Ti3Si3H30 | 12.301 | 82 | −14190.39210 | −0.047 | 0.0001 |
| Our DFT code | r2scan+rvv10 | 500 | Sc2Ti3Si3H30 | 12.306 | 82 | −14190.39211 | −0.050 | 0.0002 |
| Our DFT code | r2scan+rvv10 | 500 | Sc2Ti3Si3H30 | 12.736 | 82 | −14190.37986 | −0.018 | 0.0001 |
| Our DFT code | r2scan+rvv10 | 500 | Sc2Ti3Si3H30 | 12.729 | 82 | −14190.38002 | −0.027 | 0.0001 |
| Our DFT code | r2scan+rvv10 | 500 | Sc2Ti3Si3H30 | 12.701 | 82 | −14190.38057 | −0.053 | 0.0002 |
| Our DFT code | r2scan+rvv10 | 500 | Sc2Ti3Si3H30 | 12.629 | 82 | −14190.38106 | −0.071 | 0.0003 |
| Our DFT code | r2scan+rvv10 | 500 | Sc2Ti3Si3H30 | 12.664 | 82 | −14190.38103 | −0.041 | 0.0001 |
| Our DFT code | r2scan+rvv10 | 500 | Sc2Ti3Si3H30 | 12.648 | 82 | −14190.38119 | −0.035 | 0.0002 |
| Our DFT code | r2scan+rvv10 | 500 | Sc2Ti3Si3H30 | 12.627 | 82 | −14190.38128 | −0.028 | 0.0001 |
| Our DFT code | r2scan+rvv10 | 500 | Sc2Ti3Si3H30 | 12.635 | 82 | −14190.38127 | −0.029 | 0.0001 |
